# Phonons of Tl2PdCl4 in DFT: TlPd2Cl5

Calculated with VASP (r²SCAN+rVV10) and phonopy.

## The displacements

| Run | Atom | Displacement (Å) | Energy above the undisplaced cell (meV) | Restoring force over displacement (eV/Å²) | Electronic steps |
| --- | --- | --- | --- | --- | --- |
| 1 | Cl 1 | 0.0130 0.0000 0.0152 | 0.69 | 3.583 | 12 |
| 2 | Pd 17 | 0.0130 0.0000 0.0152 | 2.06 | 10.256 | 12 |
| 3 | Tl 21 | −0.0158 0.0079 −0.0093 | 0.34 | 1.639 | 12 |
| 4 | Cl 1 | −0.0130 0.0000 −0.0152 | 0.76 | 3.514 | 12 |
| 5 | Pd 17 | −0.0130 0.0000 −0.0152 | 2.06 | 10.253 | 12 |
| 6 | Tl 21 | 0.0158 −0.0079 0.0093 | 0.34 | 1.641 | 12 |

## The run that the report quotes

```
DAV:   6    -0.625191016946E+03   -0.88713E-04   -0.18509E-03  3448   0.217E-01    0.662E-02
DAV:   7    -0.625191097605E+03   -0.80659E-04   -0.28780E-04  3432   0.661E-02    0.244E-02
DAV:   8    -0.625191118290E+03   -0.20685E-04   -0.30259E-05  3424   0.307E-02    0.114E-02
DAV:   9    -0.625191134677E+03   -0.16387E-04   -0.10787E-05  2128   0.126E-02    0.611E-03
DAV:  10    -0.625191138440E+03   -0.37627E-05   -0.46812E-06  2336   0.104E-02    0.407E-03
DAV:  11    -0.625191139856E+03   -0.14164E-05   -0.60849E-07  1544   0.667E-03    0.152E-03
DAV:  12    -0.625191140329E+03   -0.47272E-06   -0.63513E-07  1592   0.554E-03
   1 F= -.62519114E+03 E0= -.62519114E+03  d E =-.515068E-34
```

```
  FREE ENERGIE OF THE ION-ELECTRON SYSTEM (eV)
  ---------------------------------------------------
  free  energy   TOTEN  =      -625.19114033 eV

  energy  without entropy=     -625.19114033  energy(sigma->0) =     -625.19114033
 POSITION                                       TOTAL-FORCE (eV/Angst)
 -----------------------------------------------------------------------------------
     -5.17467     -5.17467      0.00000         0.061473      0.035199      0.017116
     -5.17467     -5.17467      4.14545         0.002381      0.002428      0.000873
     -5.17467      1.90130      0.00000         0.003014      0.003224     -0.000021
     -5.17467      1.90130      4.14545         0.002408      0.002484     -0.000780
     -8.97727      1.90130      0.00000         0.058796     -0.032391      0.016202
     -1.90130     -5.17467      4.14545        -0.002479      0.002521     -0.000834
     -1.90130      1.90130      0.00000        -0.001905      0.001785     -0.000079
     -1.90130      1.90130      4.14545        -0.002548      0.002566      0.000821
     -5.17467     -1.90130      0.00000         0.061473     -0.035199      0.017116
     -5.17467     -1.90130      4.14545         0.002381     -0.002428      0.000873
     -5.17467      5.17467      0.00000         0.003014     -0.003224     -0.000021
     -5.17467      5.17467      4.14545         0.002408     -0.002484     -0.000780
     -1.90130     -1.90130      0.00000         0.058796      0.032391      0.016202
     -1.90130     -1.90130      4.14545        -0.002479     -0.002521     -0.000834
     -8.97727     -1.90130      0.00000        -0.001905     -0.001785     -0.000079
     -1.90130      5.17467      4.14545        -0.002548     -0.002566      0.000821
     -3.52500     -3.53798      0.01521        -0.242892     -0.000000     -0.062363
     -3.53798     -3.53798      4.14545         0.000170      0.000000     -0.001322
     -3.53798      3.53798      0.00000        -0.001452      0.000000     -0.000836
     -3.53798      3.53798      4.14545         0.000157      0.000000     -0.001262
     -7.07597     -3.53798      2.07272         0.002633      0.000000     -0.002966
     -0.00000      3.53798      6.21817         0.002636      0.000000     -0.002965
     -7.07597      3.53798      2.07272         0.003388      0.000000      0.002736
      0.00000     -3.53798      6.21817         0.003353      0.000000      0.002789
    -10.61395     -0.00000      2.07272        -0.002573     -0.000380     -0.000119
      3.53798      0.00000      6.21817        -0.002562     -0.000370     -0.000085
     -3.53798     -0.00000      2.07272        -0.002573      0.000380     -0.000119
     -3.53798      0.00000      6.21817        -0.002562      0.000370     -0.000085
 -----------------------------------------------------------------------------------
    total drift:                                0.000352      0.000000      0.000982
```

## Frequencies at the wave vectors that the supercell holds, in THz

(0.500, 0.000, 0.000): 0.65 0.65 1.16 1.16 1.43 1.54 1.54 2.22 2.23 2.56 2.56 3.17 3.99 5.12 5.17 5.69 5.69 7.88 8.86 9.50 9.50

(0.250, 0.500, 0.500): 0.86 1.13 1.25 1.27 1.27 1.31 1.93 1.93 1.97 3.21 3.21 3.40 3.49 4.60 5.45 5.54 5.54 8.10 8.76 9.45 9.45

Further known sources of error: the phonons' missing dipole–dipole term.
